# Phonons of SbS2 in DFT: SbWS4F

Calculated with VASP (r²SCAN+rVV10) and phonopy.

## The displacements

| Run | Atom | Displacement (Å) | Energy above the undisplaced cell (meV) | Restoring force over displacement (eV/Å²) | Electronic steps |
| --- | --- | --- | --- | --- | --- |
| 1 | Sb 1 | −0.0106 0.0064 0.0157 | 2.08 | 11.114 | 11 |
| 2 | Sb 1 | 0.0123 0.0157 −0.0000 | 1.10 | 5.829 | 10 |
| 3 | Sb 1 | −0.0136 0.0000 −0.0147 | 1.09 | 4.764 | 11 |
| 4 | Sb 7 | −0.0106 0.0064 0.0157 | 1.20 | 5.826 | 12 |
| 5 | Sb 7 | 0.0123 0.0157 −0.0000 | 1.03 | 5.568 | 11 |
| 6 | Sb 7 | −0.0136 0.0000 −0.0147 | 2.40 | 11.175 | 12 |
| 7 | S 25 | −0.0106 0.0064 0.0157 | 1.80 | 9.543 | 12 |
| 8 | S 25 | 0.0123 0.0157 −0.0000 | 1.09 | 4.983 | 12 |
| 9 | S 25 | −0.0136 0.0000 −0.0147 | 1.28 | 6.539 | 11 |
| 10 | S 31 | −0.0106 0.0064 0.0157 | 1.46 | 6.779 | 13 |
| 11 | S 31 | 0.0123 0.0157 −0.0000 | 0.95 | 5.322 | 12 |
| 12 | S 31 | −0.0136 0.0000 −0.0147 | 2.10 | 10.302 | 11 |
| 13 | S 37 | −0.0106 0.0064 0.0157 | 1.11 | 5.768 | 11 |
| 14 | S 37 | 0.0123 0.0157 −0.0000 | 1.54 | 7.154 | 11 |
| 15 | S 37 | −0.0136 0.0000 −0.0147 | 2.29 | 12.678 | 12 |
| 16 | S 49 | −0.0106 0.0064 0.0157 | 2.43 | 11.990 | 10 |
| 17 | S 49 | 0.0123 0.0157 −0.0000 | 1.39 | 6.484 | 12 |
| 18 | S 49 | −0.0136 0.0000 −0.0147 | 1.06 | 5.666 | 10 |
| 19 | Sb 1 | 0.0106 −0.0064 −0.0157 | 2.15 | 10.041 | 12 |
| 20 | Sb 1 | −0.0123 −0.0157 0.0000 | 1.26 | 5.922 | 13 |
| 21 | Sb 1 | 0.0136 −0.0000 0.0147 | 0.80 | 4.867 | 12 |
| 22 | Sb 7 | 0.0106 −0.0064 −0.0157 | 1.19 | 6.107 | 11 |
| 23 | Sb 7 | −0.0123 −0.0157 0.0000 | 1.23 | 5.798 | 11 |
| 24 | Sb 7 | 0.0136 −0.0000 0.0147 | 1.93 | 10.493 | 11 |
| 25 | S 25 | 0.0106 −0.0064 −0.0157 | 2.14 | 10.182 | 12 |
| 26 | S 25 | −0.0123 −0.0157 0.0000 | 0.95 | 5.242 | 12 |
| 27 | S 25 | 0.0136 −0.0000 0.0147 | 1.30 | 6.319 | 11 |
| 28 | S 31 | 0.0106 −0.0064 −0.0157 | 1.30 | 7.011 | 11 |
| 29 | S 31 | −0.0123 −0.0157 0.0000 | 1.13 | 5.085 | 10 |
| 30 | S 31 | 0.0136 −0.0000 0.0147 | 1.87 | 9.590 | 11 |
| 31 | S 37 | 0.0106 −0.0064 −0.0157 | 1.16 | 5.564 | 10 |
| 32 | S 37 | −0.0123 −0.0157 0.0000 | 1.33 | 7.200 | 11 |
| 33 | S 37 | 0.0136 −0.0000 0.0147 | 2.98 | 13.677 | 11 |
| 34 | S 49 | 0.0106 −0.0064 −0.0157 | 2.21 | 11.197 | 11 |
| 35 | S 49 | −0.0123 −0.0157 0.0000 | 1.20 | 6.451 | 13 |
| 36 | S 49 | 0.0136 −0.0000 0.0147 | 1.25 | 5.851 | 11 |

## The run that the report quotes

```
DAV:   5    -0.100229254458E+04    0.31143E-03   -0.12575E-02 11320   0.789E-01    0.164E-01
DAV:   6    -0.100229304177E+04   -0.49719E-03   -0.18416E-03 11496   0.466E-01    0.132E-01
DAV:   7    -0.100229283881E+04    0.20295E-03   -0.39114E-04 11632   0.190E-01    0.231E-02
DAV:   8    -0.100229289237E+04   -0.53560E-04   -0.64499E-05  7152   0.133E-01    0.195E-02
DAV:   9    -0.100229286532E+04    0.27056E-04   -0.27938E-05  8056   0.735E-02    0.553E-03
DAV:  10    -0.100229287867E+04   -0.13355E-04   -0.35884E-06  4880   0.348E-02    0.332E-03
DAV:  11    -0.100229287823E+04    0.44503E-06   -0.17997E-06  4864   0.297E-02
   1 F= -.10022929E+04 E0= -.10022929E+04  d E =-.568778E-26
```

```
  FREE ENERGIE OF THE ION-ELECTRON SYSTEM (eV)
  ---------------------------------------------------
  free  energy   TOTEN  =     -1002.29287823 eV

  energy  without entropy=    -1002.29287823  energy(sigma->0) =    -1002.29287823
 POSITION                                       TOTAL-FORCE (eV/Angst)
 -----------------------------------------------------------------------------------
     -0.27494      9.78616     -3.37107        -0.005671     -0.000680      0.005748
     -0.27494      5.87170     -3.37107        -0.005298     -0.000339      0.005674
     -6.77952      5.87170      6.20386        -0.006625     -0.001500      0.008483
      0.88844     11.74339      6.19544        -0.006471      0.000097      0.008382
     -7.94291      7.82893     -3.36265        -0.005185     -0.000549      0.005922
     -7.94291      3.91447     -3.36265        -0.005432     -0.000925      0.005481
    -11.86784      5.87170      1.39493         0.008562      0.002919     -0.000776
     -4.19987     11.74340      1.38651         0.008473     -0.000739     -0.001053
     -4.19987      7.82893      1.38651         0.005952      0.001663     -0.000749
     -4.19987      3.91447      1.38651         0.002303      0.005656     -0.000931
      3.46809      9.78616      1.37809         0.008046      0.001190     -0.002303
     -5.36326      5.87170     -8.18001         0.002188     -0.003082     -0.000953
      6.76625      9.78616     -0.47714        -0.247360      0.003368     -0.163887
     -8.58326      9.78616     -0.47499        -0.013276      0.003321     -0.010304
     -8.58326      5.87170     -0.47499        -0.012662      0.002987     -0.009446
     -0.91529     11.74340     -0.48341        -0.012520      0.002808     -0.009021
     -0.91529      7.82893     -0.48341        -0.012821      0.002630     -0.009778
     -0.91529      3.91447     -0.48341        -0.013133      0.003284     -0.009630
      4.19987      7.82893     -1.38651         0.004464      0.006713      0.000853
     -2.30471      7.82893      8.18843        -0.007489     -0.002692     -0.000291
    -11.13606      3.91447     -1.36967        -0.006802     -0.001367      0.000286
     -3.46809      9.78616     -1.37809        -0.007463      0.000035     -0.000156
     -3.46809      5.87170     -1.37809        -0.006388     -0.001000      0.000354
     -3.46809      1.95723     -1.37809         0.004493     -0.009383      0.000996
     -2.38035     11.74339      4.22101        -0.002179     -0.004137     -0.004890
     -2.38035      7.82893      4.22101        -0.002009     -0.004047     -0.004997
     -2.38035      3.91446      4.22101        -0.002175     -0.003976     -0.004493
     -3.54374      9.78616     -5.34551        -0.001978     -0.004111     -0.004650
     -3.54374      5.87170     -5.34551        -0.001750     -0.004077     -0.004769
     -3.54374      1.95723     -5.34551        -0.002245     -0.004055     -0.004765
    -14.42064      3.91447      0.50025         0.220403     -0.003019      0.136798
     -6.75267      9.78616      0.49183         0.013224     -0.002962      0.009374
     -6.75267      5.87170      0.49183         0.013899     -0.004814      0.008131
     -6.75267      1.95723      0.49183         0.012806     -0.002506      0.008866
      0.91529      7.82893      0.48341         0.012987     -0.003565      0.009014
      0.91529      3.91446      0.48341         0.014262     -0.001433      0.008796
     -7.39302      3.91447      3.37949         0.004964      0.000627     -0.005567
      0.27494      9.78616      3.37107         0.005358      0.000873     -0.005637
      0.27494      5.87170      3.37107         0.005647      0.000535     -0.005929
     -8.55641      1.95723     -6.18702         0.005336     -0.000178     -0.007352
     -0.88844      7.82893     -6.19544         0.005276      0.001534     -0.007378
     -7.39302      7.82893      3.37949         0.005515      0.000492     -0.005650
     -5.28761      1.95723     -4.21258         0.001971      0.004393      0.005169
     -4.12423     11.74340      5.35393         0.002180      0.003629      0.004995
     -4.12423      7.82893      5.35393         0.001922      0.004383      0.004554
     -4.12423      3.91447      5.35393         0.002316      0.004135      0.004599
     -5.28761      9.78616     -4.21258         0.002199      0.004015      0.004613
     -5.28761      5.87170     -4.21258         0.001473      0.003766      0.004825
      0.89051      9.78616     -5.54476         0.003966      0.002819      0.004127
     -5.61407      9.78616      4.03018         0.003826      0.002354      0.005797
     -5.61407      5.87170      4.03018         0.003768      0.002172      0.005287
      2.05390     11.74340      4.02176         0.003776      0.003319      0.005533
      2.05390      7.82893      4.02176         0.003669      0.002330      0.005306
     -6.77745      3.91447     -5.53634         0.004947      0.003361      0.004429
    -10.02645      3.91447      0.83656         0.008675     -0.001044      0.007599
     -2.35848      9.78616      0.82814         0.009687     -0.000048      0.009212
     -2.35848      5.87170      0.82814         0.008795     -0.002165      0.007815
     -2.35848      1.95723      0.82814         0.008055      0.008879      0.019677
     -3.52187      7.82893     -8.73838         0.007981     -0.011132      0.019517
    -10.02645      7.82893      0.83656         0.008387     -0.000904      0.009432
      2.35848      9.78616     -0.82814        -0.008493      0.001178     -0.006458
      2.35848      5.87170     -0.82814        -0.010256     -0.000856     -0.003560
     -4.14610      5.87170      8.74680        -0.000741      0.006624     -0.007655
     -5.30948     11.74339     -0.81972        -0.001272     -0.004788     -0.008301
     -5.30948      7.82893     -0.81972        -0.009487      0.000681     -0.007219
     -5.30948      3.91446     -0.81972        -0.010753      0.003498     -0.004261
     -8.55848      3.91446      5.55318        -0.004387     -0.002722     -0.004928
     -0.89051      9.78616      5.54476        -0.003526     -0.002558     -0.005845
     -9.72186      5.87170     -4.01334        -0.003741     -0.002805     -0.005810
     -9.72186      1.95723     -4.01334        -0.004265     -0.002710     -0.005232
     -2.05390      7.82893     -4.02176        -0.004175     -0.002746     -0.005163
     -2.05390      3.91446     -4.02176        -0.003725     -0.002656     -0.005857
 -----------------------------------------------------------------------------------
    total drift:                                0.001140      0.000332      0.001790
```

## Frequencies at the wave vectors that the supercell holds, in THz

(0.500, 0.500, 0.000): 0.91 1.16 1.49 1.62 2.14 2.17 2.29 2.48 2.74 2.79 3.31 3.40 3.45 3.46 4.60 4.77 5.04 5.06 5.19 5.51 6.14 6.26 6.31 6.48 6.86 6.94 7.06 7.18 7.74 7.84 9.70 9.71 9.78 9.82 14.07 14.22

(−0.167, 0.500, −0.333): 1.28 1.43 1.53 1.54 1.64 1.79 1.85 1.96 2.71 2.79 3.34 3.49 3.72 4.09 4.29 4.38 4.49 4.74 5.22 5.60 6.12 6.31 6.35 6.53 6.94 7.09 7.36 7.47 8.00 8.08 9.76 9.83 9.90 10.01 14.11 14.28

(−0.333, 0.000, 0.333): 1.47 1.62 1.76 1.82 1.87 1.96 2.60 2.79 2.98 3.02 3.16 3.36 3.43 3.46 4.25 4.52 4.87 5.16 5.55 5.79 6.25 6.31 6.36 6.73 6.86 6.97 7.08 7.14 7.74 7.87 9.68 9.75 9.84 9.89 14.06 14.21

Further known sources of error: the phonons' missing dipole–dipole term.
